# Searches of neighbouring compositions: Se4Si3Cl4

DFT here is VASP in r²SCAN+rVV10. “The potential” is a learned interatomic potential.

Si2SeCl6, as DFT relaxed it:
P-1; a 6.318, b 6.952, c 11.709, α 89.2, β 75.0, γ 89.3
Si 2i 0.730 0.737 0.889
Si 2i 0.385 0.329 0.546
Se 2i 0.356 0.627 0.626
Cl 2i 0.797 0.489 0.797
Cl 2i 0.594 0.204 0.078
Cl 2i 0.097 0.046 0.207
Cl 2i 0.188 0.292 0.956
Cl 2i 0.905 0.763 0.478
Cl 2i 0.480 0.129 0.653
Se has 2 Si at 2.26–2.27 Å; Si–Cl contacts of 2.02–2.05 Å.

The relaxation of Si2SeCl6 on the coarser k-mesh, printed by the script:
step   energy/eV  volume/Å³  force/(eV/Å)  pressure/GPa  cycles
   1  -155.54524    498.382        0.2525          0.61      10
   2  -155.53922    508.416        0.2477          0.43      11
   3  -155.55762    496.686        0.0129         0.059      10

VASP's OSZICAR for Si2SeCl6, on the final 4×4×2 k-mesh:
       N       E                     dE             d eps       ncg     rms          rms(c)
DAV:   1    -0.155586780381E+03   -0.15559E+03   -0.29369E+00  3352   0.784E+00    0.448E+00
DAV:   2    -0.155558666663E+03    0.28114E-01   -0.98355E-02  3568   0.114E+00    0.300E+00
DAV:   3    -0.155559337719E+03   -0.67106E-03   -0.52481E-02  3680   0.704E-01    0.202E-01
DAV:   4    -0.155557936239E+03    0.14015E-02   -0.67705E-03  3648   0.289E-01    0.116E-01
DAV:   5    -0.155557901238E+03    0.35001E-04   -0.96313E-04  3952   0.867E-02    0.752E-02
DAV:   6    -0.155557894105E+03    0.71335E-05   -0.11181E-04  3864   0.372E-02    0.302E-02
DAV:   7    -0.155557883339E+03    0.10766E-04   -0.24925E-05  3672   0.242E-02    0.862E-03
DAV:   8    -0.155557880079E+03    0.32603E-05   -0.13965E-05  3344   0.163E-02
   1 F= -.15555788E+03 E0= -.15555788E+03  d E =-.246728E-21

Si3Se2Cl8, as DFT relaxed it:
Cm; a 6.165, b 19.044, c 6.240, α 90.0, β 104.2, γ 90.0
Si 4b 0.392 0.298 0.039
Si 2a 0.380 0.000 0.526
Se 4b 0.515 0.200 0.901
Cl 2a 0.042 0.000 0.433
Cl 2a 0.478 0.000 0.860
Cl 4b 0.001 0.414 0.406
Cl 4b 0.487 0.301 0.374
Cl 4b 0.994 0.112 0.918
Se has 2 Si at 2.27 Å; Si–Cl contacts of 2.02–2.04 Å.

The relaxation of Si3Se2Cl8 on the coarser k-mesh, printed by the script:
step   energy/eV  volume/Å³  force/(eV/Å)  pressure/GPa  cycles
   1  -116.53794    354.604        0.1802         0.665       8
   2  -116.53538     361.74        0.1745         0.467      11
   3  -116.54665    355.213        0.0058         0.069      10

VASP's OSZICAR for Si3Se2Cl8, on the final 4×4×3 k-mesh:
       N       E                     dE             d eps       ncg     rms          rms(c)
DAV:   1    -0.116569271226E+03   -0.11657E+03   -0.21118E+00  2962   0.767E+00    0.379E+00
DAV:   2    -0.116547369337E+03    0.21902E-01   -0.66544E-02  3400   0.111E+00    0.254E+00
DAV:   3    -0.116548174288E+03   -0.80495E-03   -0.42239E-02  3398   0.704E-01    0.182E-01
DAV:   4    -0.116546819680E+03    0.13546E-02   -0.52246E-03  3376   0.296E-01    0.949E-02
DAV:   5    -0.116546810527E+03    0.91526E-05   -0.96990E-04  3576   0.983E-02    0.563E-02
DAV:   6    -0.116546816885E+03   -0.63585E-05   -0.10344E-04  3584   0.385E-02    0.238E-02
DAV:   7    -0.116546817215E+03   -0.32940E-06   -0.96904E-06  3062   0.168E-02
   1 F= -.11654682E+03 E0= -.11654682E+03  d E =-.366110E-18

Si7Se12Cl4, as DFT relaxed it:
P-42c; a 10.829, b 10.829, c 10.753, α 90.0, β 90.0, γ 90.0
Si 4m 0.500 0.000 0.980
Si 4i 0.500 0.768 0.750
Si 2a 0.000 0.000 0.250
Si 2c 0.500 0.500 0.250
Si 2b 0.000 0.500 0.750
Se 8n 0.121 0.633 0.130
Se 8n 0.618 0.113 0.115
Se 8n 0.620 0.634 0.638
Cl 8n 0.108 0.107 0.141
Se has 2 Si at 2.28–2.29 Å; Si–Cl contacts of 2.02 Å.

The relaxation of Si7Se12Cl4 on the coarser k-mesh, printed by the script:
step   energy/eV  volume/Å³  force/(eV/Å)  pressure/GPa  cycles
   1  -539.86631   1245.893        0.2656         0.909      10
   2  -539.87005   1270.958        0.2704         0.587      10
   3  -539.91886   1260.883        0.0078         0.023       8

VASP's OSZICAR for Si7Se12Cl4, on the final 2×2×2 k-mesh:
       N       E                     dE             d eps       ncg     rms          rms(c)
DAV:   1    -0.540073391562E+03   -0.54007E+03   -0.66884E+00  2300   0.719E+00    0.632E+00
DAV:   2    -0.539923835647E+03    0.14956E+00   -0.44303E-01  2488   0.152E+00    0.435E+00
DAV:   3    -0.539928983802E+03   -0.51482E-02   -0.27765E-01  2496   0.963E-01    0.668E-01
DAV:   4    -0.539919150600E+03    0.98332E-02   -0.58183E-02  2400   0.499E-01    0.304E-01
DAV:   5    -0.539919167476E+03   -0.16876E-04   -0.52542E-03  2672   0.136E-01    0.144E-01
DAV:   6    -0.539918942218E+03    0.22526E-03   -0.37063E-04  2720   0.481E-02    0.674E-02
DAV:   7    -0.539918874142E+03    0.68076E-04   -0.20375E-04  2760   0.316E-02    0.142E-02
DAV:   8    -0.539918855233E+03    0.18909E-04   -0.75688E-05  2512   0.237E-02    0.100E-02
DAV:   9    -0.539918856246E+03   -0.10125E-05   -0.39632E-05  2024   0.119E-02
   1 F= -.53991886E+03 E0= -.53991886E+03  d E =-.872620E-13

Si5Se8Cl4, as DFT relaxed it:
C2; a 17.631, b 10.045, c 5.808, α 90.0, β 108.8, γ 90.0
Si 4c 0.663 0.764 0.664
Si 4c 0.663 0.764 0.165
Si 2b 0.000 0.763 0.500
Se 4c 0.761 0.387 0.511
Se 4c 0.911 0.139 0.659
Se 4c 0.911 0.390 0.157
Se 4c 0.762 0.141 0.013
Cl 4c 0.929 0.648 0.632
Cl 4c 0.570 0.378 0.773
Se has 2 Si at 2.28 Å; Si–Cl contacts of 2.02 Å.

The relaxation of Si5Se8Cl4 on the coarser k-mesh, printed by the script:
step   energy/eV  volume/Å³  force/(eV/Å)  pressure/GPa  cycles
   1  -385.62529     970.51        0.3338         0.798       8
   2  -385.61608    990.039        0.3355         0.583      10
   3  -385.67288    973.528         0.011          0.02       9

VASP's OSZICAR for Si5Se8Cl4, on the final 3×3×2 k-mesh:
       N       E                     dE             d eps       ncg     rms          rms(c)
DAV:   1    -0.385910914089E+03   -0.38591E+03   -0.48723E+00  2256   0.716E+00    0.551E+00
DAV:   2    -0.385808413134E+03    0.10250E+00   -0.26325E-01  2448   0.138E+00    0.376E+00
DAV:   3    -0.385815504388E+03   -0.70913E-02   -0.17693E-01  2440   0.858E-01    0.511E-01
DAV:   4    -0.385808339986E+03    0.71644E-02   -0.32957E-02  2360   0.438E-01    0.237E-01
DAV:   5    -0.385808571634E+03   -0.23165E-03   -0.34160E-03  2704   0.117E-01    0.139E-01
DAV:   6    -0.385808526406E+03    0.45228E-04   -0.15242E-04  2656   0.346E-02    0.586E-02
DAV:   7    -0.385808518524E+03    0.78820E-05   -0.58714E-05  2552   0.201E-02
   1 F= -.38580852E+03 E0= -.38580852E+03  d E =-.101321E-11

SiCl4, as DFT relaxed it:
C2/c; a 11.208, b 5.286, c 10.397, α 90.0, β 117.5, γ 90.0
Si 4e 0.000 0.725 0.750
Cl 8f 0.882 0.944 0.803
Cl 8f 0.883 0.495 0.079
Si–Cl contacts of 2.02 Å.

The relaxation of SiCl4 on the coarser k-mesh, printed by the script:
step  energy/eV  volume/Å³  force/(eV/Å)  pressure/GPa  cycles
   1  -77.90845    344.427        0.0188        -0.556       8
   2  -77.93537    337.584        0.0195        -0.538       9
   3  -78.00102    321.199        0.0409        -0.461      10
   4  -78.05795    306.302         0.069        -0.318      10
   5  -78.10688    290.799        0.0832        -0.097       9
   6  -78.13405    273.101        0.0755         0.259      10
   7  -78.13461    273.053        0.0203         0.096      10
   8  -78.13467    273.416        0.0261        -0.012      11
   9  -78.13489    273.156        0.0028         0.074      10

VASP's OSZICAR for SiCl4, on the final 5×4×3 k-mesh:
       N       E                     dE             d eps       ncg     rms          rms(c)
DAV:   1    -0.781464091755E+02   -0.78146E+02   -0.17178E+00  2998   0.783E+00    0.345E+00
DAV:   2    -0.781355099710E+02    0.10899E-01   -0.47007E-02  3380   0.992E-01    0.231E+00
DAV:   3    -0.781351777971E+02    0.33217E-03   -0.21676E-02  3379   0.593E-01    0.137E-01
DAV:   4    -0.781348875611E+02    0.29024E-03   -0.15338E-03  3524   0.198E-01    0.881E-02
DAV:   5    -0.781348878628E+02   -0.30170E-06   -0.23093E-04  3613   0.619E-02    0.528E-02
DAV:   6    -0.781348988341E+02   -0.10971E-04   -0.33371E-05  3588   0.266E-02    0.185E-02
DAV:   7    -0.781349004074E+02   -0.15734E-05   -0.46326E-06  2621   0.125E-02
   1 F= -.78134900E+02 E0= -.78134900E+02  d E =-.164336E-15

Si, as DFT relaxed it:
Fd-3m (origin choice 1); a 5.431, b 5.431, c 5.431, α 90.0, β 90.0, γ 90.0
Si 8a 0.250 0.250 0.250
Si–Si contacts of 2.35 Å.

The relaxation of Si on the coarser k-mesh, printed by the script:
step  energy/eV  volume/Å³  force/(eV/Å)  pressure/GPa  cycles
   1  -17.39534      40.33             0        -0.631       6
   2  -17.39587     40.047             0         0.058       9

VASP's OSZICAR for Si, on the final 11×11×11 k-mesh:
       N       E                     dE             d eps       ncg     rms          rms(c)
DAV:   1    -0.174033457701E+02   -0.17403E+02   -0.31831E-01  3840   0.149E+00    0.244E+00
DAV:   2    -0.174041282785E+02   -0.78251E-03   -0.33758E-03  5040   0.170E-01    0.167E+00
DAV:   3    -0.174040156547E+02    0.11262E-03   -0.13376E-04  3920   0.362E-02    0.394E-01
DAV:   4    -0.174040643739E+02   -0.48719E-04   -0.42120E-06  4784   0.664E-03    0.223E-02
DAV:   5    -0.174040669497E+02   -0.25758E-05   -0.59584E-07  4480   0.213E-03    0.268E-03
DAV:   6    -0.174040669347E+02    0.14935E-07   -0.26370E-08  3376   0.498E-04
   1 F= -.17404067E+02 E0= -.17404067E+02  d E =-.169512E-09

Se, as DFT relaxed it:
P3221; a 4.321, b 4.321, c 5.025, α 90.0, β 90.0, γ 120.0
Se 3b 0.227 0.000 0.167
Se has 2 neighbours at 2.39 Å.

The relaxation of Se on the coarser k-mesh, printed by the script:
step  energy/eV  volume/Å³  force/(eV/Å)  pressure/GPa  cycles
   1  -42.43173     93.942        0.1435        -0.918       8
   2  -42.44611     92.073        0.1413        -0.785      10
   3  -42.48799      84.55        0.1591        -0.016      11
   4  -42.49432     79.294        0.0917         0.729      10
   5   -42.4967     81.234        0.0034         0.011      10

VASP's OSZICAR for Se, on the final 9×9×7 k-mesh:
       N       E                     dE             d eps       ncg     rms          rms(c)
DAV:   1    -0.424946337211E+02   -0.42495E+02   -0.27271E-01  3408   0.328E+00    0.180E-01
DAV:   2    -0.424967003052E+02   -0.20666E-02   -0.12193E-02  4392   0.531E-01    0.134E-01
DAV:   3    -0.424969755002E+02   -0.27519E-03   -0.60972E-04  3792   0.162E-01    0.247E-02
DAV:   4    -0.424969859573E+02   -0.10457E-04   -0.82491E-05  4392   0.472E-02    0.141E-02
DAV:   5    -0.424969899570E+02   -0.39997E-05   -0.12742E-05  3912   0.255E-02    0.354E-03
DAV:   6    -0.424969902250E+02   -0.26799E-06   -0.15070E-06  3768   0.547E-03
   1 F= -.42496990E+02 E0= -.42496990E+02  d E =-.401411E-13

The lowest states of the two searches for SiSeCl2, in the potential:
group  atoms  Å³/atom  meV/atom
P21/c     16    26.47       0.0
P21/c     16    26.47       0.0
P21/c     16    26.55       0.5
P21/c     16    26.56       0.5
Pc        16    26.58       1.0
P-1       32    26.56       1.1
P1        32    26.57       1.3
P-1       16    26.57       1.6
P21/c     32    26.64       2.0
P21/c     16    26.68       2.1
P-1        8    27.21       2.1
Cc         8    26.82       2.3

The lowest of them:
P21/c; a 9.158, b 7.463, c 6.200, α 90.0, β 91.4, γ 90.0
Si 4e 0.262 0.133 0.745
Se 4e 0.167 0.377 0.577
Cl 4e 0.483 0.366 0.248
Cl 4e 0.191 0.901 0.606
Se has 2 Si at 2.26 Å; Si–Cl contacts of 2.02–2.04 Å.

The lowest states of the two searches for Si2Se3Cl2, in the potential:
group  atoms  Å³/atom  meV/atom
Cc        14    26.84       0.0
P1        14    26.97       0.5
P1        28    26.81       1.0
P-1       28    26.82       1.2
P-1       14    27.53       1.7
C2/c      14    26.91       2.1
P1        14    26.35       2.4
P21       28    26.98       2.6
P-1       14    27.17       2.8
P-1       28    27.56       3.8
P1        28    27.25       5.3
P21/c     28    27.45       6.2

The lowest of them:
Cc; a 6.349, b 19.772, c 6.170, α 90.0, β 104.0, γ 90.0
Si 4a 0.615 0.656 0.741
Si 4a 0.868 0.546 0.981
Se 4a 0.001 0.943 0.356
Se 4a 0.502 0.951 0.858
Se 4a 0.479 0.854 0.365
Cl 4a 0.498 0.738 0.872
Cl 4a 0.516 0.666 0.403
Se has 2 Si at 2.26–2.28 Å; Si–Cl contacts of 2.03 Å.

The lowest states of the two searches for Si5Se8Cl4, in the potential:
group   atoms  Å³/atom  meV/atom
C2         34    28.54       0.0
C2         17    26.29       8.2
P1         34    29.72       9.0
P-421c     34    26.96       9.2
P-1        34    30.44      11.6
P1         34    30.05      12.5
Imm2       17    25.61      12.9
P1         17    28.42      13.9
P-1        34    32.59      18.7
P1         17    29.32      18.8
P-1        34    34.61      25.0
P1         34    36.19      26.3

The lowest of them:
C2; a 17.569, b 10.021, c 11.652, α 90.0, β 108.9, γ 90.0
Si 4c 0.663 0.764 0.832
Si 4c 0.663 0.764 0.332
Si 4c 0.664 0.764 0.082
Si 4c 0.664 0.764 0.583
Si 4c 0.500 0.263 0.250
Se 4c 0.762 0.386 0.756
Se 4c 0.910 0.141 0.329
Se 4c 0.910 0.388 0.578
Se 4c 0.762 0.141 0.007
Se 4c 0.762 0.141 0.507
Se 4c 0.910 0.388 0.078
Se 4c 0.910 0.141 0.829
Se 4c 0.762 0.387 0.256
Cl 4c 0.930 0.648 0.316
Cl 4c 0.570 0.378 0.386
Cl 4c 0.570 0.377 0.885
Cl 4c 0.929 0.648 0.815
Se has 2 Si at 2.27–2.28 Å; Si–Cl contacts of 2.01–2.02 Å.

The lowest states of the two searches for Si7Se12Cl4, in the potential:
group  atoms  Å³/atom  meV/atom
P-42c     46    27.09       0.0
I-43m     23    24.94       3.8
I-43m     23    24.94       3.8
P-42c     46    27.01      14.6
P-43n     46    32.14      21.8
I-43d     46    27.80      39.7
P1        46    26.89      40.8
P1        46    29.30      46.2
P1        46    25.16      47.4
Cc        46    26.90      47.5
P1        46    25.59      56.5
P1        46    25.35      63.2

The lowest of them:
P-42c; a 10.779, b 10.779, c 10.724, α 90.0, β 90.0, γ 90.0
Si 4m 0.000 0.500 0.980
Si 4h 0.768 0.500 0.750
Si 2a 0.000 0.000 0.250
Si 2c 0.500 0.500 0.250
Si 2d 0.500 0.000 0.750
Se 8n 0.634 0.880 0.130
Se 8n 0.113 0.383 0.115
Se 8n 0.634 0.381 0.638
Cl 8n 0.107 0.892 0.141
Se has 2 Si at 2.27 Å; Si–Cl contacts of 2.01 Å.

The lowest states of the two searches for Si9Se16Cl4, in the potential:
group  atoms  Å³/atom  meV/atom
P1        58    32.97       0.0
P1        58    29.91       5.8
P1        58    29.37      13.3
P1        58    32.24      17.6
P1        58    31.48      18.4
P1        58    30.78      19.1
P1        58    28.92      20.1
P1        58    28.56      20.5
P1        58    29.47      21.6
P1        58    28.39      23.3
P1        58    30.21      30.4
P1        58    31.89      34.0

The lowest of them:
P1; a 10.151, b 13.339, c 15.739, α 112.1, β 91.6, γ 102.7
Si 0.459 0.615 0.013
Si 0.839 0.368 0.596
Si 0.248 0.994 0.684
Si 0.948 0.456 0.427
Si 0.671 0.489 0.956
Si 0.486 0.053 0.597
Si 0.462 0.366 0.104
Si 0.604 0.678 0.447
Si 0.374 0.023 0.364
Si 0.456 0.595 0.571
Si 0.207 0.416 0.052
Si 0.074 0.057 0.278
Si 0.919 0.671 0.362
Si 0.810 0.221 0.691
Si 0.047 0.948 0.802
Si 0.887 0.370 0.928
Si 0.170 0.498 0.619
Si 0.091 0.809 0.283
Se 0.916 0.212 0.564
Se 0.987 0.281 0.804
Se 0.282 0.398 0.668
Se 0.973 0.860 0.407
Se 0.011 0.621 0.227
Se 0.016 0.962 0.664
Se 0.895 0.552 0.951
Se 0.121 0.392 0.464
Se 0.677 0.055 0.679
Se 0.979 0.349 0.051
Se 0.310 0.673 0.665
Se 0.049 0.879 0.177
Se 0.555 0.097 0.475
Se 0.657 0.303 0.914
Se 0.698 0.571 0.329
Se 0.274 0.971 0.819
Se 0.458 0.425 0.577
Se 0.234 0.577 0.026
Se 0.202 0.107 0.415
Se 0.320 0.299 0.961
Se 0.673 0.701 0.593
Se 0.318 0.836 0.316
Se 0.388 0.577 0.425
Se 0.302 0.449 0.193
Se 0.342 0.884 0.566
Se 0.602 0.569 0.100
Se 0.746 0.384 0.469
Se 0.362 0.164 0.690
Se 0.987 0.530 0.691
Se 0.525 0.532 0.872
Se 0.019 0.645 0.481
Se 0.685 0.345 0.694
Cl 0.983 0.065 0.906
Cl 0.943 0.798 0.800
Cl 0.921 0.384 0.286
Cl 0.626 0.829 0.438
Cl 0.454 0.069 0.262
Cl 0.508 0.784 0.053
Cl 0.890 0.085 0.314
Cl 0.147 0.158 0.211
Se has 1 or 2 Si at 2.23–2.38 Å; Si–Cl contacts of 2.03–2.05 Å.

The lowest states of the two searches for Si5Se6Cl8, in the potential:
group  atoms  Å³/atom  meV/atom
P1        19    28.01       0.0
P-1       38    28.85      14.5
P1        38    30.05      16.6
P-1       38    26.66      16.9
P1        38    29.42      17.8
P1        19    29.46      18.5
Cm        19    28.18      18.7
P1        38    27.98      18.7
P1        38    30.50      18.9
Cc        38    28.18      21.6
P1        19    28.56      21.7
P1        38    31.05      25.5

The lowest of them:
P1; a 6.621, b 8.916, c 9.869, α 68.0, β 81.1, γ 82.8
Si 0.725 0.921 0.544
Si 0.532 0.279 0.596
Si 0.622 0.597 0.580
Si 0.259 0.690 0.050
Si 0.731 0.092 0.154
Se 0.716 0.470 0.416
Se 0.431 0.839 0.512
Se 0.708 0.040 0.713
Se 0.904 0.676 0.635
Se 0.438 0.403 0.760
Se 0.891 0.099 0.336
Cl 0.283 0.234 0.520
Cl 0.895 0.234 0.969
Cl 0.437 0.185 0.161
Cl 0.188 0.902 0.890
Cl 0.228 0.716 0.246
Cl 0.070 0.525 0.059
Cl 0.550 0.612 0.999
Cl 0.730 0.870 0.144
Se has 2 Si at 2.25–2.29 Å; Si–Cl contacts of 2.01–2.05 Å.

The lowest states of the two searches for Si3Se2Cl8, in the potential:
group  atoms  Å³/atom  meV/atom
Cm        13    27.28       0.0
Cm        13    27.28       0.0
Pc        26    27.25       0.2
Cm        13    27.25       0.5
Cm        13    27.27       0.5
Cm        13    27.36       1.1
Cm        13    27.37       1.1
Pc        26    27.36       1.3
Cm        26    27.37       1.5
P1        26    27.36       1.6
P1        26    27.37       1.8
P1        26    27.25       1.8

The lowest of them:
Cm; a 6.151, b 19.064, c 6.236, α 90.0, β 104.1, γ 90.0
Si 4b 0.391 0.297 0.038
Si 2a 0.380 0.000 0.527
Se 4b 0.516 0.200 0.900
Cl 2a 0.043 0.000 0.433
Cl 2a 0.477 0.000 0.860
Cl 4b 0.001 0.414 0.408
Cl 4b 0.486 0.300 0.372
Cl 4b 0.996 0.113 0.919
Se has 2 Si at 2.26 Å; Si–Cl contacts of 2.01–2.03 Å.

The lowest states of the two searches for Si2SeCl6, in the potential:
group  atoms  Å³/atom  meV/atom
P-1       18    27.69       0.0
P1        18    27.41       0.7
P-1       18    27.74       1.9
P-1       18    27.24       2.1
P-1       18    27.24       2.1
C2         9    27.54       2.3
P-1       18    27.79       2.5
P-1       18    28.49       2.8
P-1       18    27.59       4.0
P21       18    27.67       4.2
P1        18    27.80       5.2
P1        18    27.90       6.5

The lowest of them:
P1; a 6.323, b 6.949, c 11.734, α 89.4, β 75.2, γ 89.5
Si 0.932 0.219 0.383
Si 0.469 0.746 0.607
Si 0.587 0.812 0.042
Si 0.816 0.154 0.948
Se 0.557 0.111 0.118
Se 0.846 0.855 0.872
Cl 0.999 0.970 0.293
Cl 0.792 0.688 0.576
Cl 0.298 0.531 0.703
Cl 0.402 0.995 0.696
Cl 0.104 0.434 0.287
Cl 0.610 0.277 0.414
Cl 0.386 0.771 0.453
Cl 0.014 0.193 0.538
Cl 0.103 0.248 0.973
Cl 0.300 0.717 0.017
Cl 0.681 0.616 0.150
Cl 0.722 0.350 0.840
Se has 2 Si at 2.25–2.26 Å; Si–Cl contacts of 2.01–2.04 Å.

The lowest states of the two searches for SiSe2, in the potential:
group  atoms  Å³/atom  meV/atom
Cmce      12    25.57       0.0
Cmce      12    25.58       0.0
Fdd2      18    26.14       0.0
P21/c     12    25.94       0.2
P21/c     12    25.92       0.2
Pc        24    26.07       1.0
P2/c      24    25.69       1.3
P-1       18    26.37       2.1
P1        24    26.09       2.2
P21/c     24    26.57       2.6
P21/c     24    26.57       2.6
C2        12    25.91       3.8

The lowest of them:
Cmce; a 10.935, b 11.430, c 4.911, α 90.0, β 90.0, γ 90.0
Si 8d 0.632 0.000 0.000
Se 8e 0.750 0.125 0.750
Se 8f 0.500 0.882 0.771
Se has 2 Si at 2.28 Å.

Further known sources of error: forms, sites, paths or phases that the search missed.
